# The study of a defect in HSE06 for S1: Zn3BP3O12

Its self-consistent runs, the preliminary ones and those for corrections included. Energies and band edges depend on the cutoff and k-points, and different programs and functionals share no zero. A gap that is reported also takes in k-points off these meshes
| Program | Functional | Cutoff (eV) | Cell | Å³/atom | k-points | Energy (eV) | Band edges on its mesh (eV) | Pressure (GPa) | Largest force (eV/Å) |
| --- | --- | --- | --- | --- | --- | --- | --- | --- | --- |
| Our DFT code | r2scan+rvv10 | 500 | Zn6B2P6O24 | 11.126 | 11 | −38472.99098 | 4.3915 9.0787 | 0.071 | 0.1122 |
| Our DFT code | r2scan+rvv10 | 500 | Zn6B2P6O24 | 11.124 | 11 | −38472.99328 | 4.3944 9.0890 | 0.002 | 0.0066 |
| Our DFT code | r2scan+rvv10 | 500 | Zn6B2P6O24 | 11.124 | 33 | −38472.99327 | 4.3948 9.0890 | 0.003 | 0.0066 |
| Our DFT code | r2scan (the frozen core as stored) | 500 | Zn6B2P6O24 | 11.124 | 11 | −38489.71630 | 4.3986 9.1556 | 0.903 | 0.0963 |
| Our DFT code | r2scan (the frozen core as stored) | 500 | Zn6B2P6O24 | 11.124 | 33 | −38489.71629 | 4.3989 9.1556 | 0.903 | 0.0963 |
| Our DFT code | r2scan (the frozen core as stored) | 500 | Zn6B2P6O24 | 11.124 | 33 | −38489.71629 | 4.3989 9.1556 |  |  |
| Our DFT code | hse06 (the frozen core as stored) | 500 | Zn6B2P6O24 | 11.124 | 8 | −38396.25485 | 3.4839 9.5970 |  |  |
| Our DFT code | r2scan (the frozen core as stored) | 500 | Zn6B2P6O24 | 11.124 | 17 | −38489.71634 | 4.3963 9.1556 | 0.903 | 0.0963 |
| VASP | r2scan | 420 | Zn6B2P6O24 | 11.124 | 17 | −350.40164 |  | −2.287 | 0.3401 |
| VASP | r2scan+rvv10 | 420 | Zn6B2P6O24 | 11.124 | 17 | −343.10122 |  | −3.291 | 0.2722 |
| Our DFT code | r2scan | 500 | Zn6B2P6O24 | 11.124 | 11 | −38489.74116 | 4.4043 9.1601 | 1.036 | 0.0667 |
| Our DFT code | r2scan | 500 | Zn6B2P6O24 | 11.124 | 33 | −38489.74116 | 4.4045 9.1601 | 1.036 | 0.0667 |
| Our DFT code | r2scan | 500 | Zn6B2P6O24 | 11.124 | 11 | −38489.74116 | 4.4043 9.1601 |  |  |

Its other runs
| Program | Run | Functional | Cutoff or basis | Atoms | k-mesh | Charge | Energy (eV) | Levels round the gap (eV) |
| --- | --- | --- | --- | --- | --- | --- | --- | --- |
| VASP | supercell | pbesol | 420 eV | 114 | one point |  | −785.14186 | 1.291 1.313 5.838 6.407 |
| VASP | supercell | pbesol | 420 eV | 114 | one point | -1 | −783.77534 | 1.324 1.360 5.836 6.401 |
| VASP | supercell | pbesol | 420 eV | 114 | one point | -1 | −783.61411 | 1.373 1.397 5.837 6.398 |
| VASP | supercell | pbesol | 420 eV | 114 | one point | -1 | −783.68673 | 1.327 1.377 5.845 6.422 |
| VASP | supercell | pbesol | 420 eV | 114 | one point | +1 | −786.29866 | 1.163 1.177 1.204 5.841 |
| VASP | supercell | pbesol | 420 eV | 114 | one point | +1 | −786.30004 | 1.161 1.175 1.203 5.842 |
| VASP | supercell | pbesol | 420 eV | 114 | one point | +1 | −785.01315 | 1.384 1.420 2.632 5.718 |
| VASP | supercell | pbesol | 420 eV | 114 | one point |  | −785.09111 | 1.186 1.220 5.835 6.399; 1.242 1.260 1.284 5.842 |
| VASP | supercell | pbesol | 420 eV | 114 | one point |  | −785.08972 | 1.193 1.226 5.841 6.406; 1.256 1.274 1.297 5.848 |
| VASP | supercell | pbesol | 420 eV | 114 | one point |  | −785.09045 | 1.189 1.223 5.836 6.401; 1.247 1.262 1.288 5.842 |
| VASP | supercell | r2scan+rvv10 | 420 eV | 114 | one point |  | −1029.35866 | 0.950 0.971 6.165 6.739 |
| VASP | supercell | r2scan+rvv10 | 420 eV | 114 | one point | -1 | −1021.26999 | 0.989 1.022 6.162 6.732 |
| VASP | supercell | r2scan+rvv10 | 420 eV | 114 | one point | +1 | −1021.91327 | 1.049 1.081 2.772 6.062 |
| VASP | supercell distorted for a carrier | pbesol | 420 eV | 114 | one point | -1 | −782.59808 | 3.026 3.375 5.753 6.326 |
| VASP | supercell distorted for a carrier | pbesol | 420 eV | 114 | one point | -1 | −782.67694 | 2.592 3.201 5.760 6.336 |
| VASP | supercell distorted for a carrier | pbesol | 420 eV | 114 | one point | -1 | −782.50741 | 2.770 3.316 5.775 6.341 |
| VASP | supercell distorted for a carrier | pbesol | 420 eV | 114 | one point | -1 | −782.59287 | 2.009 2.773 5.766 6.335 |
| VASP | supercell distorted for a carrier | pbesol | 420 eV | 114 | one point | -1 | −782.59327 | 2.916 3.399 5.750 6.322 |
| VASP | supercell distorted for a carrier | r2scan+rvv10 | 420 eV | 114 | one point | -1 | −1020.00880 | 2.739 3.193 6.067 6.644 |
| VASP | supercell distorted for a carrier | r2scan+rvv10 | 420 eV | 114 | one point | -1 | −1020.13085 | 2.347 2.946 6.077 6.662 |
| VASP | supercell | pbesol | 420 eV | 114 | one point | -1 | −783.77635 | 1.324 1.358 5.838 6.403 |
| VASP | supercell | pbesol | 420 eV | 114 | one point | -1 | −783.77271 | 1.328 1.370 5.836 6.402 |
| VASP | supercell | pbesol | 420 eV | 114 | one point |  | −785.13793 | 1.294 1.315 5.838 6.408 |
| VASP | supercell | hse06 | 420 eV | 114 | one point | -1 | −936.30364 | 0.096 0.123 6.649 7.233 |
| VASP | supercell | hse06 | 420 eV | 114 | one point |  | −937.45725 | 0.028 0.057 6.655 7.242 |
| VASP | supercell | hse06 | 420 eV | 114 | one point |  | −937.05673 | 0.094 0.152 6.650 7.223; 0.098 0.153 1.714 6.656 |
